# Adsorption by DFT for S1: CsZnCuF4

Its self-consistent runs, the preliminary ones and those for corrections included. Energies and band edges depend on the cutoff and k-points, and different programs and functionals share no zero. A gap that is reported also takes in k-points off these meshes
| Program | Functional | Cutoff (eV) | Cell | Å³/atom | k-points | Energy (eV) | Band edges on its mesh (eV) | Pressure (GPa) | Largest force (eV/Å) |
| --- | --- | --- | --- | --- | --- | --- | --- | --- | --- |
| Our DFT code | r2scan+rvv10 | 500 | Cs4Cu4Zn4F16 | 16.087 | 10 | −75522.70652 | 5.9349 7.7145 | −0.192 | 0.0276 |
| Our DFT code | r2scan+rvv10 | 500 | Cs4Cu4Zn4F16 | 16.055 | 10 | −75522.70760 | 5.9593 7.7485 | 0.003 | 0.0029 |
| Our DFT code | r2scan+rvv10 | 500 | Cs4Cu4Zn4F16 | 16.055 | 30 | −75522.70753 | 5.9593 7.7485 | 0.003 | 0.0029 |
| Our DFT code | r2scan+rvv10 | 500 | F32Cu8Cs8Zn8 | 37.895 | 4 | −151041.01246 | −0.0170 1.5402 | −0.164 | 0.0200 |
| Our DFT code | r2scan+rvv10 | 500 | F32Cu8Cs8Zn8O1 | 37.231 | 4 | −151606.84686 |  | −0.200 | 0.5307 |
| Our DFT code | r2scan+rvv10 (spin) | 500 | F32Cu8Cs8Zn8O1 | 37.231 | 4 | −151607.31008 |  | −0.169 | 0.5211 |
| Our DFT code | r2scan+rvv10 | 500 | F32Cu8Cs8Zn8O1 | 37.231 | 4 | −151606.87114 |  | −0.158 | 0.7916 |
| Our DFT code | r2scan+rvv10 (spin) | 500 | F32Cu8Cs8Zn8O1 | 37.231 | 4 | −151607.11443 |  | −0.108 | 0.9765 |
| Our DFT code | r2scan+rvv10 | 500 | F32Cu8Cs8Zn8O1 | 37.231 | 4 | −151606.60712 |  | −0.241 | 0.7919 |
| Our DFT code | r2scan+rvv10 (spin) | 500 | F32Cu8Cs8Zn8O1 | 37.231 | 4 | −151606.83387 |  | −0.153 | 0.7509 |
| Our DFT code | r2scan+rvv10 | 500 | F32Cu8Cs8Zn8O1 | 37.231 | 4 | −151606.44886 |  | −0.238 | 1.0365 |
| Our DFT code | r2scan+rvv10 (spin) | 500 | F32Cu8Cs8Zn8O1 | 37.231 | 4 | −151606.87025 |  | −0.203 | 1.1649 |
| Our DFT code | r2scan+rvv10 | 500 | F32Cu8Cs8Zn8O1 | 37.231 | 4 | −151606.28722 |  | −0.230 | 0.4768 |
| Our DFT code | r2scan+rvv10 (spin) | 500 | F32Cu8Cs8Zn8O1 | 37.231 | 4 | −151606.82563 |  | −0.205 | 0.5023 |
| Our DFT code | r2scan+rvv10 (spin) | 500 | F32Cu8Cs8Zn8O1 | 37.231 | 4 | −151607.42001 |  | −0.148 | 0.6454 |
| Our DFT code | r2scan+rvv10 (spin) | 500 | F32Cu8Cs8Zn8O1 | 37.231 | 4 | −151607.49579 |  | −0.332 | 0.4666 |
| Our DFT code | r2scan+rvv10 (spin) | 500 | F32Cu8Cs8Zn8O1 | 37.231 | 4 | −151608.40835 |  | −0.075 | 0.8108 |
| Our DFT code | r2scan+rvv10 (spin) | 500 | F32Cu8Cs8Zn8O1 | 37.231 | 4 | −151608.22691 | 0.0689 0.7410 | −0.404 | 0.5443 |
| Our DFT code | r2scan+rvv10 (spin) | 500 | F32Cu8Cs8Zn8O1 | 37.231 | 4 | −151607.45046 |  | −0.142 | 0.5438 |
| Our DFT code | r2scan+rvv10 | 500 | F32Cu8Cs8Zn8O1 | 37.231 | 4 | −151607.52088 |  | −0.337 | 0.6307 |
| Our DFT code | r2scan+rvv10 (spin) | 500 | F32Cu8Cs8Zn8O1 | 37.231 | 4 | −151607.85996 |  | −0.308 | 0.8088 |
| Our DFT code | r2scan+rvv10 (spin) | 500 | F32Cu8Cs8Zn8O1 | 37.231 | 4 | −151607.96565 |  | −0.371 | 0.8454 |
| Our DFT code | r2scan+rvv10 (spin) | 500 | F32Cu8Cs8Zn8O1 | 37.231 | 8 | −151607.49511 |  | −0.332 | 0.4669 |
| Our DFT code | r2scan+rvv10 | 500 | F32Cu8Cs8Zn8 | 37.895 | 8 | −151041.01247 | −0.0167 1.5405 | −0.164 | 0.0200 |
| Our DFT code | r2scan+rvv10 | 500 | F32Cu8Cs8Zn8 | 37.895 | 4 | −151040.93547 | −0.0226 1.5233 | −0.176 | 0.3474 |
| Our DFT code | r2scan+rvv10 | 500 | F32Cu8Cs8Zn8 | 37.895 | 4 | −151041.01245 | −0.0167 1.5405 | −0.164 | 0.0200 |
| Our DFT code | r2scan+rvv10 | 500 | F32Cu8Cs8Zn8C1O1 | 36.589 | 4 | −151859.83676 | 0.1477 1.5010 | −0.146 | 0.4504 |
| Our DFT code | r2scan+rvv10 | 500 | F32Cu8Cs8Zn8C1O1 | 36.589 | 4 | −151859.83206 | 0.1554 1.5109 | −0.151 | 0.4493 |
| Our DFT code | r2scan+rvv10 | 500 | F32Cu8Cs8Zn8C1O1 | 36.589 | 4 | −151859.75591 | 0.1889 1.3871 | −0.167 | 0.4910 |
| Our DFT code | r2scan+rvv10 | 500 | F32Cu8Cs8Zn8C1O1 | 36.589 | 4 | −151859.85611 | 0.0938 1.5725 | −0.138 | 0.4644 |
| Our DFT code | r2scan+rvv10 | 500 | F32Cu8Cs8Zn8C1O1 | 36.589 | 4 | −151859.85631 | 0.0943 1.5772 | −0.139 | 0.4669 |
| Our DFT code | r2scan+rvv10 | 500 | F32Cu8Cs8Zn8C1O1 | 36.589 | 4 | −151859.82638 | 0.0931 1.5626 | −0.141 | 0.4915 |
| Our DFT code | r2scan+rvv10 | 500 | F32Cu8Cs8Zn8C1O1 | 36.589 | 8 | −151859.85644 | 0.1043 1.5597 | −0.139 | 0.4669 |
| Our DFT code | r2scan+rvv10 | 500 | F32Cu8Cs8Zn8 | 37.895 | 4 | −151041.01215 | −0.0120 1.5459 | −0.158 | 0.0368 |
| Our DFT code | r2scan+rvv10 | 500 | O1H2 | 650.000 | 1 | −599.93116 | −7.5160 −0.2824 | 0.000 | 0.0190 |
| Our DFT code | r2scan+rvv10 | 500 | H2 | 975.000 | 1 | −31.80144 | −10.7585 0.1427 | 0.000 | 0.0074 |
| Our DFT code | r2scan+rvv10 | 500 | O1C1 | 975.000 | 1 | −817.71853 | −9.3263 −1.5214 | 0.000 | 0.0063 |

Further known sources of error: the slab's atoms that were held still.
